# Optical properties: SiMo3H22, polymorph S6

The nominal charges in SiMo3H22 are Si +4, Mo +6 and H -1.

Optical properties of SiMo3H22 in polymorph S6
Structure: S6 (P1), 52 atoms
Method: independent electrons in r²SCAN+rVV10, with an assumed damping of 0.1 eV
Left out: excitons, local fields (not in the ±; a field response has them), transitions that need a phonon, spin–orbit coupling in the spectrum, bands over 24 eV up, off-diagonal parts between bands


VASP, squared plasma energy along x, y, z (eV²; no gap; filling smeared by 0.2 eV; no spin)
11×7×2: 4.308, 2.587, 0.000
12×7×2: 3.844, 2.852, 0.000
13×8×2: 4.138, 2.111, 0.000
mean: 4.097, 2.517, 0.000
used in its place: principal plasma energies from a separate interpolation of the bands in BoltzTraP2 (their errors aren't in the ± below), along their own axes: under 0.01 eV along (0.00, 0.00, 1.00), 1.650 eV along (0.00, 1.00, 0.00) and 2.128 eV along (1.00, 0.00, 0.00)
no free electrons' plasma edge (ε₁ is already positive at 0.1 eV) along: z

First and highest prominent peaks of the mean ε₂ between bands from 0.3 to 10 eV
1.76 eV: 7.19
8.60 eV: 2.23

Highest prominent peak of the loss function below 24 eV
19.2 eV: 1.59

Colour of reflected daylight (CIELAB)
L* 59, a* 3, b* 5

Values (of the mean spectrum of three close k-meshes; ± is their scatter, and at least the last digit; the count along a₃ wasn't varied)
Plasma energy of the free electrons, as a root mean square (eV): 1.55
Least principal plasma energy (eV): 0.00
Greatest principal plasma energy (eV): 2.13
Plasma edge along x, where ε₁ first rises through zero (eV): 0.89 ± 0.05
Plasma edge along y, where ε₁ first rises through zero (eV): 0.65 ± 0.02
Reflectance at 193 nm (%): 10.8 ± 0.1
Reflectance at 450 nm (%): 23.7 ± 0.3
Reflectance at 589 nm (%): 28.3 ± 0.2
Reflectance at 1550 nm (%): 32.5 ± 1.7

Wall time and hardware
Rough PBE steps, only to start the orbitals (for the spectrum), in VASP at 600 eV, 52 atoms of S6 (P1), 39 k-points, 116 bands: 671 s on 16 CPU cores (AMD EPYC)
r²SCAN+rVV10, self-consistent (for the spectrum), in VASP at 600 eV, 52 atoms of S6 (P1), 39 k-points, 116 bands: 2156 s on 16 CPU cores (AMD EPYC)
r²SCAN+rVV10, dielectric function at the held density (for the spectrum), in VASP at 600 eV, 52 atoms of S6 (P1), 78 k-points, 240 bands: 2140 s on 16 CPU cores (AMD EPYC)
r²SCAN+rVV10, dielectric function at the held density (for the spectrum), in VASP at 600 eV, 52 atoms of S6 (P1), 86 k-points, 240 bands: 2634 s on 16 CPU cores (AMD EPYC)
r²SCAN+rVV10, dielectric function at the held density (for the spectrum), in VASP at 600 eV, 52 atoms of S6 (P1), 106 k-points, 240 bands: 3196 s on 16 CPU cores (AMD EPYC)

Further known sources of error: the limited number of empty bands.
